# A search for non-collinear orders for F1-1: Fe5Ni4O2F14

Its self-consistent runs, the preliminary ones and those for corrections included. Energies and band edges depend on the program, functional, cutoff and k-points
| Program | Functional | Cutoff (eV) | Cell | Å³/atom | k-points | Energy (eV) | Pressure (GPa) | Largest force (eV/Å) |
| --- | --- | --- | --- | --- | --- | --- | --- | --- |
| Our DFT code | r2scan+rvv10 (spin) | 420 | Ni4Fe5O2F14 | 11.403 | 31 | −58277.10797 | −1.256 | 0.2119 |
| Our DFT code | r2scan+rvv10 (spin) | 420 | Ni4Fe5O2F14 | 11.403 | 31 | −58276.63390 | −0.311 | 0.0441 |
| Our DFT code | r2scan+rvv10 (spin) | 420 | Ni4Fe5O2F14 | 11.403 | 31 | −58276.75795 | −0.652 | 0.1326 |
| Our DFT code | r2scan+rvv10 (spin) | 420 | Ni4Fe5O2F14 | 11.403 | 31 | −58276.99694 | −0.948 | 0.1252 |
| Our DFT code | r2scan+rvv10 (spin) | 420 | Ni4Fe5O2F14 | 11.403 | 31 | −58276.79508 | −0.721 | 0.0679 |
| Our DFT code | r2scan+rvv10 (spin) | 420 | Ni4Fe5O2F14 | 11.403 | 31 | −58276.75712 | −0.649 | 0.1079 |
| Our DFT code | r2scan+rvv10 (spin) | 420 | Ni4Fe5O2F14 | 11.403 | 31 | −58276.71523 | −0.517 | 0.0799 |
| Our DFT code | r2scan+rvv10 (spin) | 420 | Ni4Fe5O2F14 | 11.403 | 31 | −58277.02953 | −1.056 | 0.2132 |
| Our DFT code | r2scan+rvv10 (spin) | 420 | Ni4Fe5O2F14 | 11.403 | 31 | −58276.94904 | −0.851 | 0.2350 |
| Our DFT code | r2scan+rvv10 (spin) | 420 | Ni4Fe5O2F14 | 11.403 | 31 | −58276.95881 | −0.877 | 0.2090 |
| Our DFT code | r2scan+rvv10 (spin) | 420 | Ni4Fe5O2F14 | 11.403 | 31 | −58277.09479 | −1.229 | 0.2089 |
| Our DFT code | r2scan+rvv10 (spin) | 420 | Ni4Fe5O2F14 | 11.403 | 31 | −58277.05329 | −1.101 | 0.2092 |
| Our DFT code | r2scan+rvv10 (non-collinear) | 420 | Ni4Fe5O2F14 | 11.403 | 31 | −58277.10770 |  |  |
| Our DFT code | r2scan+rvv10 (spin) | 500 | Ni4Fe5O2F14 | 11.403 | 36 | −58277.23175 | −1.266 | 0.2117 |
| Our DFT code | r2scan+rvv10 (non-collinear) | 500 | Ni4Fe5O2F14 | 11.280 | 36 | −58277.25595 | 0.043 | 0.0119 |
| Our DFT code | r2scan+rvv10 (spin) | 500 | Ni4Fe5O2F14 | 11.280 | 36 | −58277.25630 | 0.045 | 0.0133 |
